# Thermal expansion and heat capacity: TiXeO3, polymorph S7

The nominal charges in TiXeO3 are Ti +4, Xe +2 and O -2.

The phonons here are calculated in the learned interatomic potential that was used for the structure search.

## Polymorph S7

The structure (P1, 60 atoms) was taken from DFT and relaxed again in the learned potential, since phonons need a structure at rest in the forces that are used. Its volume went from 22.857 to 23.310 Å³ per atom, a change of 2.0%, and the furthest that an atom moved within the cell was 0.742 Å. The conventional cell is then a = 7.457, b = 8.932 and c = 21.098 Å, with α = 85.9°, β = 86.1° and γ = 90.0°.

The force constants come from moving each of the 60 atoms of the primitive cell by ±0.02 Å along three axes, in a supercell of 1800 atoms whose shortest repeat is 36.1 Å. On a mesh of 10×8×4 wave vectors, which avoids Γ, the frequencies reach 47.70 THz and average 9.55 THz. As interpolated, the lowest is imaginary, at 1.15i THz, and the 0.31% of the modes that are imaginary or under 0.1 THz are left out of every sum.

The softest interpolated modes were calculated again in supercells that hold their wave vectors, which are given in the conventional cell's reciprocal axes.

| q | Atoms in the supercell | Lowest mode as interpolated (THz) | Calculated directly (THz) |
| --- | --- | --- | --- |
| (0, 0, 1/2) | 120 | 1.31i | 0.03 |

The harmonic modes give the following.

| T (K) | Heat capacity at a fixed cell (J/(K mol of atoms)) | Vibrational entropy (J/(K mol of atoms)) |
| --- | --- | --- |
| 50 | 8.93 | 10.35 |
| 100 | 12.25 | 17.61 |
| 150 | 14.88 | 23.09 |
| 200 | 16.94 | 27.67 |
| 250 | 18.50 | 31.62 |
| 300 | 19.68 | 35.11 |
| 350 | 20.58 | 38.21 |
| 400 | 21.27 | 41.01 |
| 450 | 21.82 | 43.54 |
| 500 | 22.25 | 45.87 |
| 600 | 22.88 | 49.98 |
| 700 | 23.32 | 53.55 |
| 800 | 23.63 | 56.68 |
| 900 | 23.86 | 59.48 |
| 1000 | 24.03 | 62.00 |

As a test, six supercells were drawn from the harmonic phonons' own distribution of displacements, with zero-point motion. This is the rms force that the harmonic constants miss in them, as a share of the whole, at the first of 100, 300 and 600 K where it passes 40%. The test's supercell is smaller than the phonons', and has harmonic constants of its own. A large share need not shift an element's mean frequency much.

| T (K) | All atoms of S7 | O | Ti | Xe |
| --- | --- | --- | --- | --- |
| 100 | 93% | 97% | 18% | 63% |

Polymorph S7's thermal expansion couldn't be calculated. To first order, warming to 300 K would strain it by 1.8% in the mean and 18.9% along one direction, and that theory is used only up to 1.7% and 3%. On the 10×8×4 mesh that gives the expansion, which can miss softer modes between its points, its lowest interpolated branch reaches 1.15i THz, and so soft a branch can make the strains from warming far too large. For these phonons DFT's structure of S7 was relaxed afresh in the learned potential, which changed it by 2.0% in volume and up to 0.74 Å in an atom's place. The phonons are those of the result, which can differ from the search's structure too. With the force constants interpolated between the supercell's own wave vectors, S7 has imaginary modes down to 1.31i THz, which are left out of any sum that meets them. At q = (0, 0, 1/2) in the conventional cell's reciprocal axes, interpolation gives 1.31i THz, and a supercell that holds that wave vector gives 0.03 THz. So that mode is an artefact of the interpolation. False softness tends to overstate the atoms' thermal motion, and makes other values that hang on the lowest modes less sure. The potential has no spins, so magnetic order, its heat capacity and its coupling to the lattice are left out. In S7 93% of the rms force at 100 K isn't harmonic, so its values at that temperature and above are rough. No separate long-range electric term is added to the phonons, so the splitting of longitudinal from transverse optical modes is missing at Γ and rough near it. Values above room temperature assume that the phase survives.




Further known sources of error: the form of the fit or interpolation.